# A search for the first reaction for S1: LiGaPdI4

Its self-consistent runs, the preliminary ones and those for corrections included. Energies and band edges depend on the cutoff and k-points, and different programs and functionals share no zero
| Program | Functional | Cutoff (eV) | Cell | Å³/atom | k-points | Energy (eV) | Pressure (GPa) | Largest force (eV/Å) |
| --- | --- | --- | --- | --- | --- | --- | --- | --- |
| VASP | r2scan+rvv10 (spin) | 500 | Ga4Pd8 | 14.585 | 12 | −220.20502 |  | 0.1145 |
| VASP | r2scan+rvv10 | 600 | Ga4Pd8 | 14.441 | 16 | −220.30034 | 0.067 | 0.0079 |
| VASP | r2scan+rvv10 (spin) | 500 | Ga4Pd8 | 14.441 | 36 | −220.22073 |  | 0.0338 |
| VASP | r2scan+rvv10 | 500 | Ga4Pd8 | 14.441 | 36 | −220.22073 |  | 0.0338 |
| VASP | r2scan+rvv10 | 600 | Ga4Pd8 | 14.441 | 60 | −220.30290 | −0.013 | 0.0335 |
| VASP | r2scan+rvv10 (spin) | 500 | Li1I1 | 26.575 | 10 | −31.13830 |  | 0.0000 |
| VASP | r2scan+rvv10 | 600 | Li1I1 | 26.802 | 8 | −31.13117 | −0.007 | 0.0000 |
| VASP | r2scan+rvv10 | 600 | Li1I1 | 26.802 | 20 | −31.14551 | −0.154 | 0.0000 |
| VASP | r2scan+rvv10 (spin) | 500 | Li4Ga4I16 | 39.202 | 5 | −469.68054 |  | 0.0755 |
| VASP | r2scan+rvv10 | 600 | Li4Ga4I16 | 36.425 | 3 | −469.87655 | −0.031 | 0.0133 |
| VASP | r2scan+rvv10 | 600 | Li4Ga4I16 | 36.425 | 11 | −469.93204 | −0.075 | 0.0184 |
| VASP | r2scan+rvv10 (spin) | 500 | Li1F3 | 11.121 | 16 | −18.66044 |  | 0.1410 |
| VASP | r2scan+rvv10 | 600 | Li1F3 | 10.552 | 10 | −18.66718 | −0.050 | 0.0017 |
| VASP | r2scan+rvv10 | 600 | Li1F3 | 10.552 | 58 | −18.66736 | −0.122 | 0.0028 |
| VASP | r2scan+rvv10 (spin) | 500 | Li4F3 | 9.620 | 14 | −43.44792 |  | 0.6226 |
| VASP | r2scan+rvv10 | 600 | Li4F3 | 9.490 | 20 | −43.52437 | −0.056 | 0.0113 |
| VASP | r2scan+rvv10 | 600 | Li4F3 | 9.490 | 88 | −43.51629 | −0.283 | 0.0109 |
| VASP | r2scan+rvv10 (spin) | 500 | Li1F1 | 8.176 | 20 | −13.27824 |  | 0.0000 |
| VASP | r2scan+rvv10 | 600 | Li1F1 | 7.865 | 16 | −13.28396 | 0.098 | 0.0000 |
| VASP | r2scan+rvv10 | 600 | Li1F1 | 7.865 | 56 | −13.28395 | −0.220 | 0.0000 |
| VASP | r2scan+rvv10 (spin) | 500 | Li2F2 | 9.887 | 21 | −26.37301 |  | 0.0096 |
| VASP | r2scan+rvv10 | 600 | Li2F2 | 9.807 | 15 | −26.37538 | 0.015 | 0.0049 |
| VASP | r2scan+rvv10 | 600 | Li2F2 | 9.807 | 56 | −26.37534 | −0.107 | 0.0024 |
| VASP | r2scan+rvv10 (spin) | 500 | Li1F1 | 8.054 | 20 | −12.66042 |  | 0.0000 |
| VASP | r2scan+rvv10 | 600 | Li1F1 | 7.894 | 19 | −12.66759 | 0.078 | 0.0000 |
| VASP | r2scan+rvv10 | 600 | Li1F1 | 7.894 | 60 | −12.66755 | 0.007 | 0.0000 |
| VASP | r2scan+rvv10 (spin) | 500 | Li18Ga6F36 | 10.175 | 6 | −427.11099 |  | 0.1226 |
| VASP | r2scan+rvv10 | 600 | Li18Ga6F36 | 9.832 | 4 | −427.24982 | −0.072 | 0.0235 |
| VASP | r2scan+rvv10 | 600 | Li18Ga6F36 | 9.832 | 13 | −427.24976 | −0.236 | 0.0242 |
| VASP | r2scan+rvv10 (spin) | 500 | Ga3Pd7 | 14.640 | 13 | −186.20859 |  | 0.1331 |
| VASP | r2scan+rvv10 | 600 | Ga3Pd7 | 14.500 | 21 | −186.36250 | 0.055 | 0.0133 |
| VASP | r2scan+rvv10 (spin) | 500 | Ga3Pd7 | 14.500 | 58 | −186.30782 |  | 0.0436 |
| VASP | r2scan+rvv10 | 500 | Ga3Pd7 | 14.500 | 58 | −186.30782 |  | 0.0394 |
| VASP | r2scan+rvv10 | 600 | Ga3Pd7 | 14.500 | 104 | −186.39484 | 0.054 | 0.0449 |
